# Phonons of CsRbZnH4 in DFT: CsRbZn3AuH9

Calculated with VASP (r²SCAN+rVV10) and phonopy.

## The displacements

| Run | Atom | Displacement (Å) | Energy above the undisplaced cell (meV) | Restoring force over displacement (eV/Å²) | Electronic steps |
| --- | --- | --- | --- | --- | --- |
| 1 | H 1 | 0.0161 0.0119 0.0000 | 0.95 | 5.630 | 13 |
| 2 | H 1 | 0.0000 0.0000 0.0200 | −0.08 | 1.245 | 14 |
| 3 | H 9 | 0.0161 0.0119 0.0000 | 0.22 | 1.955 | 12 |
| 4 | H 9 | 0.0000 0.0000 0.0200 | 1.79 | 7.196 | 12 |
| 5 | H 17 | 0.0161 0.0119 0.0000 | 1.27 | 5.345 | 15 |
| 6 | H 17 | −0.0161 0.0119 0.0000 | 0.56 | 1.636 | 16 |
| 7 | H 17 | 0.0000 0.0000 0.0200 | 0.66 | 2.765 | 16 |
| 8 | Zn 33 | 0.0161 0.0119 0.0000 | 2.20 | 10.968 | 12 |
| 9 | Zn 33 | 0.0000 0.0000 0.0200 | 1.82 | 9.655 | 12 |
| 10 | Rb 41 | 0.0161 0.0119 0.0000 | 0.69 | 1.752 | 12 |
| 11 | Rb 41 | 0.0000 0.0000 0.0200 | 0.10 | 1.751 | 13 |
| 12 | Cs 49 | 0.0161 0.0119 0.0000 | 0.40 | 2.060 | 15 |
| 13 | Cs 49 | 0.0000 0.0000 0.0200 | 0.31 | 2.127 | 22 |
| 14 | H 1 | −0.0161 −0.0119 0.0000 | 1.41 | 5.944 | 12 |
| 15 | H 1 | 0.0000 0.0000 −0.0200 | 0.57 | 1.257 | 14 |
| 16 | H 9 | −0.0161 −0.0119 0.0000 | 0.60 | 1.917 | 12 |
| 17 | H 9 | 0.0000 0.0000 −0.0200 | 1.02 | 6.654 | 13 |
| 18 | H 17 | −0.0161 −0.0119 0.0000 | 0.83 | 5.109 | 13 |
| 19 | H 17 | 0.0161 −0.0119 0.0000 | 0.16 | 1.673 | 17 |
| 20 | H 17 | 0.0000 0.0000 −0.0200 | 0.49 | 2.763 | 12 |
| 21 | Zn 33 | −0.0161 −0.0119 0.0000 | 2.20 | 10.611 | 14 |
| 22 | Zn 33 | 0.0000 0.0000 −0.0200 | 2.21 | 10.664 | 14 |
| 23 | Rb 41 | −0.0161 −0.0119 0.0000 | 0.04 | 1.803 | 22 |
| 24 | Rb 41 | 0.0000 0.0000 −0.0200 | 0.60 | 1.687 | 15 |
| 25 | Cs 49 | −0.0161 −0.0119 0.0000 | 0.47 | 2.041 | 11 |
| 26 | Cs 49 | 0.0000 0.0000 −0.0200 | 0.54 | 2.166 | 13 |

## The run that the report quotes

```
DAV:   8    -0.533711808277E+03   -0.80059E-05   -0.57468E-04   720   0.199E-01    0.671E-01
DAV:   9    -0.533711751769E+03    0.56508E-04   -0.64450E-04   632   0.494E-01    0.434E-01
DAV:  10    -0.533711766033E+03   -0.14264E-04   -0.21440E-04   664   0.269E-01    0.183E-01
DAV:  11    -0.533711773442E+03   -0.74089E-05   -0.78737E-05   592   0.634E-02    0.437E-01
DAV:  12    -0.533711769038E+03    0.44037E-05   -0.34398E-05   536   0.988E-02    0.122E-01
DAV:  13    -0.533711771265E+03   -0.22271E-05   -0.86562E-06   384   0.257E-02    0.102E-01
DAV:  14    -0.533711771461E+03   -0.19624E-06   -0.12018E-06   248   0.104E-02
   1 F= -.53371177E+03 E0= -.53371177E+03  d E =-.756205E-17
```

```
  FREE ENERGIE OF THE ION-ELECTRON SYSTEM (eV)
  ---------------------------------------------------
  free  energy   TOTEN  =      -533.71177146 eV

  energy  without entropy=     -533.71177146  energy(sigma->0) =     -533.71177146
 POSITION                                       TOTAL-FORCE (eV/Angst)
 -----------------------------------------------------------------------------------
      3.82751      4.58899      0.97833         0.015989     -0.000322      0.016989
     -4.45574      4.58899      0.97833         0.015989      0.000322      0.016989
     -3.82751      7.64832      9.67843        -0.015479      0.000000     -0.015636
      4.45574      7.64832      9.67843        -0.016132     -0.000000     -0.016342
      0.31412      1.52966      6.30672        -0.008781     -0.000000      0.002120
      0.31412      7.64832      6.30672        -0.016191      0.000000      0.016152
     -0.31412     10.70765      4.35005         0.016259      0.000050     -0.017058
     -0.31412      4.58899      4.35005         0.016259     -0.000050     -0.017058
     -5.77281      7.64832      4.66628         0.045441     -0.000000     -0.125344
      2.51044      7.64832      4.66628         0.013284      0.000000     -0.022322
      5.77281      4.58899      5.99049        -0.012858      0.000007      0.020576
     -2.51044      4.58899      5.99049        -0.012858     -0.000007      0.020576
      1.63119      4.58899      9.99466        -0.013051      0.000095     -0.020340
      1.63119     10.70765      9.99466        -0.013051     -0.000095     -0.020340
     -1.63119      7.64832      0.66210         0.012956      0.000000      0.022040
     -1.63119      1.52966      0.66210         0.013096     -0.000000      0.021951
     -2.54391      9.36192      3.67215        -0.001740     -0.020425     -0.006443
     -2.54391      3.24327      3.67215        -0.000957     -0.019770     -0.006396
     -5.73934      6.30260      6.98462        -0.015003      0.015490     -0.028138
      2.54391      6.30260      6.98462         0.000756     -0.019064      0.005456
     -1.59771      6.30260      9.00054         0.001000     -0.019469     -0.005856
      6.68553      6.30260      9.00054         0.000861     -0.019546     -0.005976
      1.59771      3.24327      1.65623        -0.000814     -0.020536      0.007520
      1.59771      9.36192      1.65623        -0.000986     -0.019541      0.006369
      2.54391      2.87539      6.98462        -0.015003     -0.015490     -0.028138
      2.54391      8.99405      6.98462         0.000756      0.019064      0.005456
      5.73934      5.93472      3.67215        -0.000957      0.019770     -0.006396
     -2.54391      5.93472      3.67215        -0.001740      0.020425     -0.006443
      1.59771      5.93472      1.65623        -0.000986      0.019541      0.006369
     -6.68553      5.93472      1.65623        -0.000814      0.020536      0.007520
     -1.59771      8.99405      9.00054         0.001000      0.019469     -0.005856
     -1.59771      2.87539      9.00054         0.000861      0.019546     -0.005976
      1.95138      1.52966      6.20511        -0.005874      0.000000      0.219188
      1.95138      7.64832      6.22511         0.002008     -0.000000      0.006952
     -1.95138     10.70765      4.43166        -0.001931      0.000620     -0.004935
     -1.95138      4.58899      4.43166        -0.001931     -0.000620     -0.004935
      2.19025      4.58899      0.89672        -0.001774      0.000831      0.004824
     -6.09300      4.58899      0.89672        -0.001774     -0.000831      0.004824
     -2.19025      7.64832      9.76004         0.001338     -0.000000     -0.006341
      6.09300      7.64832      9.76004         0.001811     -0.000000     -0.006393
     -0.11106      7.64832      3.35191        -0.020758     -0.000000      0.012436
     -0.11106      1.52966      3.35191        -0.029439     -0.000000      0.004670
      0.11106      4.58899      7.30486         0.022663     -0.001734     -0.012452
      0.11106     10.70765      7.30486         0.022663      0.001734     -0.012452
      4.25268      4.58899      8.68029         0.020155     -0.000697      0.011594
     -4.03056      4.58899      8.68029         0.020155      0.000697      0.011594
     -4.25268      7.64832      1.97648        -0.019439      0.000000     -0.015664
      4.03056      7.64832      1.97648        -0.021185      0.000000     -0.013054
      2.84414      4.58899      4.32634         0.003723      0.006455      0.004788
     -5.43911      4.58899      4.32634         0.003723     -0.006455      0.004788
     -2.84414      7.64832      6.33043        -0.002835     -0.000000     -0.001804
      5.43911      7.64832      6.33043        -0.002624     -0.000000     -0.005253
      1.29749      1.52966      9.65472         0.001709     -0.000000     -0.011127
      1.29749      7.64832      9.65472        -0.002352     -0.000000      0.005187
     -1.29749     10.70765      1.00205         0.002432      0.000037     -0.006227
     -1.29749      4.58899      1.00205         0.002432     -0.000037     -0.006227
 -----------------------------------------------------------------------------------
    total drift:                                0.001845      0.000000      0.002247
```

## Frequencies at the wave vectors that the supercell holds, in THz

(0.500, 0.500, 0.000): 1.35 1.35 1.35 1.35 1.51 1.51 1.51 1.51 1.76 1.76 1.76 1.76 1.90 1.90 1.90 1.90 2.12 2.12 2.12 2.12 2.41 2.41 2.41 2.41 3.15 3.15 3.15 3.15 3.31 3.31 3.31 3.31 3.44 3.44 3.44 3.44 10.68 10.68 10.68 10.68 11.75 11.75 11.75 11.75 13.73 13.73 13.73 13.73 19.48 19.48 19.48 19.48 19.99 19.99 19.99 19.99 21.34 21.34 21.34 21.34 21.49 21.49 21.49 21.49 23.13 23.13 23.13 23.13 42.58 42.58 42.58 42.58 43.81 43.81 43.81 43.81 44.28 44.28 44.28 44.28 46.22 46.22 46.22 46.22

Further known sources of error: the phonons' missing dipole–dipole term; the electrons' incomplete convergence.
